# The insertion of one atom for S192: CaSm5Po4P3

Its self-consistent runs, the preliminary ones and those for corrections included. Energies and band edges depend on the program, functional, cutoff and k-points. VASP's pressures are less well converged than its energies
| Program | Functional | Cutoff (eV) | Cell | Å³/atom | k-points | Energy (eV) | Pressure (GPa) | Largest force (eV/Å) |
| --- | --- | --- | --- | --- | --- | --- | --- | --- |
| VASP | r2scan+rvv10 (4f in the core) | 600 | Ca2Sm10P6Po8O1 | 30.039 | 6 | −889.64774 | −0.074 | 0.2354 |
| VASP | r2scan+rvv10 (spin, 4f in the core) | 600 | Ca2Sm10P6Po8O1 | 30.039 | 6 | −889.64774 | −0.070 | 0.2348 |
| VASP | r2scan+rvv10 (spin, 4f in the core) | 600 | Ca2Sm10P6Po8O1 | 30.039 | 6 | −889.64774 | −0.078 | 0.2350 |
| VASP | r2scan+rvv10 (4f in the core) | 600 | Ca2Sm10P6Po8O1 | 29.998 | 6 | −889.65742 | 0.019 | 0.0901 |
| VASP | r2scan+rvv10 (4f in the core) | 600 | Ca2Sm10P6Po8O1 | 30.020 | 6 | −889.66008 | −0.024 | 0.0260 |
| VASP | r2scan+rvv10 (4f in the core) | 600 | Ca2Sm10P6Po8O1 | 30.090 | 6 | −889.63618 | −0.108 | 0.1693 |
| VASP | r2scan+rvv10 (spin, 4f in the core) | 600 | Ca2Sm10P6Po8O1 | 30.090 | 6 | −889.63618 | −0.105 | 0.1693 |
| VASP | r2scan+rvv10 (spin, 4f in the core) | 600 | Ca2Sm10P6Po8O1 | 30.090 | 6 | −889.63618 | −0.114 | 0.1697 |
| VASP | r2scan+rvv10 (4f in the core) | 600 | Ca2Sm10P6Po8O1 | 30.017 | 6 | −889.64692 | 0.031 | 0.0732 |
| VASP | r2scan+rvv10 (4f in the core) | 600 | Ca2Sm10P6Po8O1 | 30.019 | 6 | −889.64887 | 0.049 | 0.0337 |
| VASP | r2scan+rvv10 (4f in the core) | 600 | Ca2Sm10P6Po8O1 | 30.007 | 6 | −889.66060 | 0.006 | 0.0186 |
| VASP | r2scan+rvv10 (4f in the core) | 600 | Ca2Sm10P6Po8O1 | 30.007 | 10 | −889.69930 | −0.001 | 0.0229 |
| VASP | r2scan+rvv10 (4f in the core) | 600 | Ca2Sm10P6Po8 | 31.103 | 6 | −880.96306 | −0.023 | 0.0292 |
| VASP | r2scan+rvv10 (4f in the core) | 600 | Ca2Sm10P6Po8 | 31.101 | 6 | −880.96335 | −0.006 | 0.0152 |
| VASP | r2scan+rvv10 (4f in the core) | 600 | Ca2Sm10P6Po8 | 31.101 | 10 | −881.00377 | −0.013 | 0.0224 |
| VASP | r2scan+rvv10 (4f in the core) | 600 | Ca2Sm10P6Po8O1 | 30.007 | 10 | −889.69931 | −0.014 | 0.0233 |
